# A swap for S1: K4CrIr2O8

Its self-consistent runs, the preliminary ones and those for corrections included. Energies and band edges depend on the cutoff and k-points, and different programs and functionals share no zero. A gap that is reported also takes in k-points off these meshes
| Program | Functional | Cutoff (eV) | Cell | Å³/atom | k-points | Energy (eV) | Band edges on its mesh (eV) | Pressure (GPa) | Largest force (eV/Å) |
| --- | --- | --- | --- | --- | --- | --- | --- | --- | --- |
| Our DFT code | r2scan+rvv10 (spin) | 500 | K8Cr2Ir4O16 | 17.651 | 13 | −75978.69231 |  | −0.274 | 0.7822 |
| Our DFT code | r2scan+rvv10 (spin) | 500 | K8Cr2Ir4O16 | 17.586 | 20 | −75978.71454 | 6.6844 7.1002 | 0.001 | 0.0066 |
| Our DFT code | r2scan+rvv10 (spin) | 500 | K8Cr2Ir4O16 | 17.586 | 68 | −75978.71456 | 6.6845 7.1001 | 0.001 | 0.0066 |
| Our DFT code | r2scan+rvv10 (spin) | 500 | K8Cr2Ir4O16 | 17.586 | 37 | −75978.71459 | 6.6813 7.1014 | 0.001 | 0.0066 |
| Our DFT code | r2scan+rvv10 (spin) | 500 | K24Ir12Cr6O48 | 17.586 | 6 | −227933.08766 |  | 0.327 | 0.0214 |
| Our DFT code | r2scan+rvv10 (spin) | 500 | K24Ir12Cr6O48 | 17.586 | 6 | −227933.08766 |  | 0.327 | 0.0215 |
| Our DFT code | r2scan+rvv10 (spin) | 500 | K24Ir12Cr6O48 | 17.586 | 6 | −227932.87570 |  | 0.332 | 0.0100 |
| Our DFT code | r2scan+rvv10 (spin) | 500 | K24Ir12Cr6O48 | 17.586 | 6 | −227932.81415 |  | 0.357 | 0.2930 |
| Our DFT code | r2scan+rvv10 (spin) | 500 | K24Ir12Cr6O48 | 17.586 | 6 | −227931.66850 |  | 0.018 | 0.0126 |
| Our DFT code | r2scan+rvv10 (spin) | 500 | K24Ir12Cr6O48 | 17.586 | 6 | −227931.66850 |  | 0.018 | 0.0125 |
| Our DFT code | r2scan+rvv10 (spin) | 500 | K24Ir12Cr6O48 | 17.586 | 6 | −227931.66769 |  | 0.018 | 0.0118 |
| Our DFT code | r2scan+rvv10 (spin) | 500 | K24Ir12Cr6O48 | 17.586 | 6 | −227931.89981 |  | 0.147 | 0.6952 |
| Our DFT code | r2scan+rvv10 (spin) | 500 | K24Ir12Cr6O48 | 17.586 | 6 | −227931.91566 |  | 0.171 | 0.9912 |
| Our DFT code | r2scan+rvv10 (spin) | 500 | K24Ir12Cr6O48 | 17.586 | 6 | −227932.06163 |  | 0.111 | 0.0063 |
| Our DFT code | r2scan+rvv10 (spin) | 500 | K8Cr2Ir4O16 | 17.586 | 14 | −75978.71450 | 6.6845 7.1002 | 0.001 | 0.0066 |
| Our DFT code | r2scan+rvv10 (spin) | 500 | K8Cr2Ir4O16 | 17.586 | 37 | −75978.71459 | 6.6813 7.1014 |  |  |
| Our DFT code | r2scan+rvv10 (spin) | 500 | K8Cr2Ir4O16 | 17.586 | 55 | −75978.71452 | 6.6845 7.1002 | 0.001 | 0.0066 |
| Our DFT code | r2scan+rvv10 (spin) | 500 | K24Ir12Cr6O48 | 17.586 | 19 | −227933.08765 |  | 0.327 | 0.0213 |
| Our DFT code | r2scan+rvv10 (spin) | 500 | K24Cr6Ir12O48 | 17.586 | 6 | −227936.17334 | 6.6529 7.1418 | 0.054 | 0.0084 |
| Our DFT code | r2scan+rvv10 (spin) | 500 | K24Cr6Ir12O48 | 17.586 | 19 | −227936.17336 | 6.6529 7.1411 | 0.054 | 0.0084 |
